# A pull to the peak of the stress for F2-1: Na13Li5Cu4Ag2Cl24

Its self-consistent runs, the preliminary ones and those for corrections included. Energies and band edges depend on the cutoff and k-points, and different programs and functionals share no zero. A gap that is reported also takes in k-points off these meshes
| Program | Functional | Cutoff (eV) | Cell | Å³/atom | k-points | Energy (eV) | Band edges on its mesh (eV) | Pressure (GPa) | Largest force (eV/Å) |
| --- | --- | --- | --- | --- | --- | --- | --- | --- | --- |
| Our DFT code | r2scan+rvv10 | 500 | Na13Li5Ag2Cu4Cl24 | 20.164 | 7 | −88166.76553 | 4.8694 7.1267 | −0.015 | 0.0082 |
| Our DFT code | r2scan+rvv10 | 500 | Na13Li5Ag2Cu4Cl24 | 20.164 | 23 | −88166.76572 | 4.8838 7.1267 | −0.015 | 0.0082 |
| Our DFT code | r2scan+rvv10 | 500 | Na13Li5Ag2Cu4Cl24 | 20.252 | 10 | −88166.75099 | 4.8383 7.0859 | −0.124 | 0.0017 |
| Our DFT code | r2scan+rvv10 | 500 | Na13Li5Ag2Cu4Cl24 | 20.455 | 10 | −88166.73600 | 4.7569 6.9604 | −0.414 | 0.0009 |
| Our DFT code | r2scan+rvv10 | 500 | Na13Li5Ag2Cu4Cl24 | 20.455 | 10 | −88166.73729 | 4.7452 6.9680 | −0.402 | 0.0014 |
| Our DFT code | r2scan+rvv10 | 500 | Na13Li5Ag2Cu4Cl24 | 20.251 | 10 | −88166.74353 | 4.8373 7.0823 | −0.126 | 0.0013 |
| Our DFT code | r2scan+rvv10 | 500 | Na13Li5Ag2Cu4Cl24 | 20.251 | 10 | −88166.74382 | 4.8339 7.0877 | −0.117 | 0.0015 |
| Our DFT code | r2scan+rvv10 | 500 | Na13Li5Ag2Cu4Cl24 | 20.251 | 10 | −88166.74295 | 4.8377 7.0837 | −0.121 | 0.0013 |
| Our DFT code | r2scan+rvv10 | 500 | Na13Li5Ag2Cu4Cl24 | 20.277 | 10 | −88166.75116 | 4.8274 7.0708 | −0.163 | 0.0014 |
| Our DFT code | r2scan+rvv10 | 500 | Na13Li5Ag2Cu4Cl24 | 20.607 | 10 | −88166.55882 | 4.6658 6.9106 | −0.474 | 0.0023 |
| Our DFT code | r2scan+rvv10 | 500 | Na13Li5Ag2Cu4Cl24 | 20.645 | 10 | −88166.55929 | 4.6507 6.8887 | −0.529 | 0.0016 |
| Our DFT code | r2scan+rvv10 | 500 | Na13Li5Ag2Cu4Cl24 | 21.117 | 10 | −88166.07787 | 4.4489 6.6630 | −0.716 | 0.0010 |
| Our DFT code | r2scan+rvv10 | 500 | Na13Li5Ag2Cu4Cl24 | 21.175 | 10 | −88166.07895 | 4.4250 6.6315 | −0.796 | 0.0019 |
| Our DFT code | r2scan+rvv10 | 500 | Na13Li5Ag2Cu4Cl24 | 21.687 | 10 | −88165.50496 | 4.1912 6.3739 | −0.818 | 0.0016 |
| Our DFT code | r2scan+rvv10 | 500 | Na13Li5Ag2Cu4Cl24 | 21.656 | 10 | −88165.50809 | 4.2019 6.3850 | −0.776 | 0.0016 |
| Our DFT code | r2scan+rvv10 | 500 | Na13Li5Ag2Cu4Cl24 | 21.641 | 10 | −88165.50919 | 4.2068 6.3878 | −0.756 | 0.0024 |
| Our DFT code | r2scan+rvv10 | 500 | Na13Li5Ag2Cu4Cl24 | 20.912 | 10 | −88166.34167 | 4.5349 6.7588 | −0.693 | 0.0016 |
| Our DFT code | r2scan+rvv10 | 500 | Na13Li5Ag2Cu4Cl24 | 21.411 | 10 | −88165.78873 | 4.3212 6.5153 | −0.806 | 0.0011 |
| Our DFT code | r2scan+rvv10 | 500 | Na13Li5Ag2Cu4Cl24 | 21.434 | 10 | −88165.78955 | 4.3114 6.5044 | −0.837 | 0.0020 |
| Our DFT code | r2scan+rvv10 | 500 | Na13Li5Ag2Cu4Cl24 | 21.305 | 10 | −88165.93610 | 4.3673 6.5682 | −0.825 | 0.0020 |
| Our DFT code | r2scan+rvv10 | 500 | Na13Li5Ag2Cu4Cl24 | 21.539 | 10 | −88165.64477 | 4.2568 6.4464 | −0.790 | 0.0019 |
